# Tests for magnetic moments: Si3Sn2Se9O

The nominal charges in Si3Sn2Se9O are Si +4, Sn +4, Se -2 and O -2.

Our DFT code, spin-polarised r²SCAN, polymorph F1 (state F1-1), seeded moments: parallel (some lines and columns)
Crystal: 45 atoms, lattice volume = 1226.009 Å³
Starting moments: Σ|m| = 45 μB on 45 of 45 sites
SCF iter   1: F=-191615.088926 eV  dr2=1.75e1  M=0.000 μB ∫|m|=2.800 μB
SCF iter   2: F=-191619.253676 eV  dr2=7.95e0  M=0.000 μB ∫|m|=2.325 μB
SCF iter   9: F=-191621.264946 eV  dr2=4.88e-5  M=0.000 μB ∫|m|=0.258 μB
SCF iter  17: F=-191621.267160 eV  dr2=1.39e-10  M=0.000 μB ∫|m|=0.000 μB
SCF converged after 17 iterations
Magnetization: 0.0000 μB (285.0000 up, 285.0000 down)
Absolute magnetization: 0.0001 μB (∫|ρ↑−ρ↓|, with the PAW one-centre terms)
E sigma→0 (E₀):  -191621.267160 eV

Our DFT code, spin-polarised r²SCAN, polymorph F1 (state F1-1), seeded moments: opposed 1 (some lines and columns)
Crystal: 45 atoms, lattice volume = 1226.009 Å³
Starting moments: Σ|m| = 45 μB on 45 of 45 sites
SCF iter   1: F=-191614.440091 eV  dr2=1.76e1  M=0.000 μB ∫|m|=5.618 μB
SCF iter   2: F=-191618.891200 eV  dr2=7.94e0  M=0.000 μB ∫|m|=4.611 μB
SCF iter  10: F=-191621.266892 eV  dr2=2.92e-5  M=0.000 μB ∫|m|=0.099 μB
SCF iter  18: F=-191621.267160 eV  dr2=3.66e-11  M=0.000 μB ∫|m|=0.000 μB
SCF converged after 18 iterations
Magnetization: 0.0000 μB (285.0000 up, 285.0000 down)
Absolute magnetization: 0.0001 μB (∫|ρ↑−ρ↓|, with the PAW one-centre terms)
E sigma→0 (E₀):  -191621.267160 eV

Our DFT code, spin-polarised r²SCAN, polymorph F1 (state F1-1), seeded moments: opposed 2 (some lines and columns)
Crystal: 45 atoms, lattice volume = 1226.009 Å³
Starting moments: Σ|m| = 45 μB on 45 of 45 sites
SCF iter   1: F=-191614.483937 eV  dr2=1.76e1  M=0.000 μB ∫|m|=4.901 μB
SCF iter   2: F=-191618.936965 eV  dr2=7.94e0  M=0.000 μB ∫|m|=3.973 μB
SCF iter  10: F=-191621.266908 eV  dr2=3.05e-5  M=0.000 μB ∫|m|=0.090 μB
SCF iter  18: F=-191621.267160 eV  dr2=3.82e-11  M=0.000 μB ∫|m|=0.000 μB
SCF converged after 18 iterations
Magnetization: 0.0000 μB (285.0000 up, 285.0000 down)
Absolute magnetization: 0.0001 μB (∫|ρ↑−ρ↓|, with the PAW one-centre terms)
E sigma→0 (E₀):  -191621.267160 eV

Our DFT code, spin-polarised r²SCAN, polymorph F1-12, seeded moments: parallel (some lines and columns)
Crystal: 45 atoms, lattice volume = 1226.714 Å³
Starting moments: Σ|m| = 45 μB on 45 of 45 sites
SCF iter   1: F=-191611.974791 eV  dr2=2.15e1  M=0.000 μB ∫|m|=2.800 μB
SCF iter   2: F=-191618.625153 eV  dr2=8.82e0  M=0.000 μB ∫|m|=2.311 μB
SCF iter   9: F=-191621.217381 eV  dr2=6.57e-5  M=0.000 μB ∫|m|=0.256 μB
SCF iter  17: F=-191621.219590 eV  dr2=1.28e-10  M=0.000 μB ∫|m|=0.000 μB
SCF converged after 17 iterations
Magnetization: 0.0000 μB (285.0000 up, 285.0000 down)
Absolute magnetization: 0.0001 μB (∫|ρ↑−ρ↓|, with the PAW one-centre terms)
E sigma→0 (E₀):  -191621.219590 eV

Our DFT code, spin-polarised r²SCAN, polymorph F1-12, seeded moments: opposed 1 (some lines and columns)
Crystal: 45 atoms, lattice volume = 1226.714 Å³
Starting moments: Σ|m| = 45 μB on 45 of 45 sites
SCF iter   1: F=-191611.212145 eV  dr2=2.16e1  M=0.000 μB ∫|m|=5.574 μB
SCF iter   2: F=-191618.231655 eV  dr2=8.81e0  M=0.000 μB ∫|m|=4.523 μB
SCF iter  10: F=-191621.219359 eV  dr2=4.05e-5  M=0.000 μB ∫|m|=0.086 μB
SCF iter  18: F=-191621.219590 eV  dr2=3.73e-11  M=0.000 μB ∫|m|=0.000 μB
SCF converged after 18 iterations
Magnetization: 0.0000 μB (285.0000 up, 285.0000 down)
Absolute magnetization: 0.0001 μB (∫|ρ↑−ρ↓|, with the PAW one-centre terms)
E sigma→0 (E₀):  -191621.219590 eV

Our DFT code, spin-polarised r²SCAN, polymorph F1-12, seeded moments: opposed 2 (some lines and columns)
Crystal: 45 atoms, lattice volume = 1226.714 Å³
Starting moments: Σ|m| = 45 μB on 45 of 45 sites
SCF iter   1: F=-191611.314672 eV  dr2=2.16e1  M=0.000 μB ∫|m|=4.887 μB
SCF iter   2: F=-191618.289603 eV  dr2=8.80e0  M=0.000 μB ∫|m|=3.957 μB
SCF iter  10: F=-191621.219400 eV  dr2=4.30e-5  M=0.000 μB ∫|m|=0.073 μB
SCF iter  18: F=-191621.219590 eV  dr2=3.96e-11  M=0.000 μB ∫|m|=0.000 μB
SCF converged after 18 iterations
Magnetization: 0.0000 μB (285.0000 up, 285.0000 down)
Absolute magnetization: 0.0001 μB (∫|ρ↑−ρ↓|, with the PAW one-centre terms)
E sigma→0 (E₀):  -191621.219590 eV

Our DFT code, spin-polarised r²SCAN, polymorph F1-17, seeded moments: parallel (some lines and columns)
Crystal: 45 atoms, lattice volume = 1242.893 Å³
Starting moments: Σ|m| = 45 μB on 45 of 45 sites
SCF iter   1: F=-191617.926085 eV  dr2=1.38e1  M=0.000 μB ∫|m|=2.792 μB
SCF iter   2: F=-191619.825564 eV  dr2=7.09e0  M=0.000 μB ∫|m|=2.332 μB
SCF iter   9: F=-191621.265349 eV  dr2=2.75e-5  M=0.000 μB ∫|m|=0.256 μB
SCF iter  17: F=-191621.267519 eV  dr2=1.38e-10  M=0.000 μB ∫|m|=0.000 μB
SCF converged after 17 iterations
Magnetization: 0.0000 μB (285.0000 up, 285.0000 down)
Absolute magnetization: 0.0001 μB (∫|ρ↑−ρ↓|, with the PAW one-centre terms)
E sigma→0 (E₀):  -191621.267519 eV

Our DFT code, spin-polarised r²SCAN, polymorph F1-17, seeded moments: opposed 1 (some lines and columns)
Crystal: 45 atoms, lattice volume = 1242.893 Å³
Starting moments: Σ|m| = 45 μB on 45 of 45 sites
SCF iter   1: F=-191617.243711 eV  dr2=1.38e1  M=0.000 μB ∫|m|=5.591 μB
SCF iter   2: F=-191619.432470 eV  dr2=7.08e0  M=0.000 μB ∫|m|=4.595 μB
SCF iter  10: F=-191621.267371 eV  dr2=2.94e-5  M=0.000 μB ∫|m|=0.059 μB
SCF iter  18: F=-191621.267519 eV  dr2=3.03e-11  M=0.000 μB ∫|m|=0.000 μB
SCF converged after 18 iterations
Magnetization: 0.0000 μB (285.0000 up, 285.0000 down)
Absolute magnetization: 0.0001 μB (∫|ρ↑−ρ↓|, with the PAW one-centre terms)
E sigma→0 (E₀):  -191621.267519 eV

Our DFT code, spin-polarised r²SCAN, polymorph F1-17, seeded moments: opposed 2 (some lines and columns)
Crystal: 45 atoms, lattice volume = 1242.893 Å³
Starting moments: Σ|m| = 45 μB on 45 of 45 sites
SCF iter   1: F=-191617.395108 eV  dr2=1.38e1  M=0.000 μB ∫|m|=4.922 μB
SCF iter   2: F=-191619.520671 eV  dr2=7.08e0  M=0.000 μB ∫|m|=4.037 μB
SCF iter  10: F=-191621.267380 eV  dr2=2.29e-5  M=0.000 μB ∫|m|=0.064 μB
SCF iter  18: F=-191621.267519 eV  dr2=3.35e-11  M=0.000 μB ∫|m|=0.000 μB
SCF converged after 18 iterations
Magnetization: 0.0000 μB (285.0000 up, 285.0000 down)
Absolute magnetization: 0.0001 μB (∫|ρ↑−ρ↓|, with the PAW one-centre terms)
E sigma→0 (E₀):  -191621.267519 eV

Our DFT code, spin-polarised r²SCAN, polymorph F1-6, seeded moments: parallel (some lines and columns)
Crystal: 45 atoms, lattice volume = 1232.851 Å³
Starting moments: Σ|m| = 45 μB on 45 of 45 sites
SCF iter   1: F=-191617.207607 eV  dr2=1.47e1  M=0.000 μB ∫|m|=2.799 μB
SCF iter   2: F=-191619.643890 eV  dr2=7.33e0  M=0.000 μB ∫|m|=2.333 μB
SCF iter   9: F=-191621.242593 eV  dr2=3.41e-5  M=0.000 μB ∫|m|=0.258 μB
SCF iter  17: F=-191621.244789 eV  dr2=1.22e-10  M=0.000 μB ∫|m|=0.000 μB
SCF converged after 17 iterations
Magnetization: 0.0000 μB (285.0000 up, 285.0000 down)
Absolute magnetization: 0.0001 μB (∫|ρ↑−ρ↓|, with the PAW one-centre terms)
E sigma→0 (E₀):  -191621.244789 eV

Our DFT code, spin-polarised r²SCAN, polymorph F1-6, seeded moments: opposed 1 (some lines and columns)
Crystal: 45 atoms, lattice volume = 1232.851 Å³
Starting moments: Σ|m| = 45 μB on 45 of 45 sites
SCF iter   1: F=-191616.516276 eV  dr2=1.48e1  M=0.000 μB ∫|m|=5.560 μB
SCF iter   2: F=-191619.253676 eV  dr2=7.32e0  M=0.000 μB ∫|m|=4.543 μB
SCF iter  10: F=-191621.244618 eV  dr2=2.04e-5  M=0.000 μB ∫|m|=0.075 μB
SCF iter  18: F=-191621.244789 eV  dr2=2.99e-11  M=0.000 μB ∫|m|=0.000 μB
SCF converged after 18 iterations
Magnetization: 0.0000 μB (285.0000 up, 285.0000 down)
Absolute magnetization: 0.0001 μB (∫|ρ↑−ρ↓|, with the PAW one-centre terms)
E sigma→0 (E₀):  -191621.244789 eV

Our DFT code, spin-polarised r²SCAN, polymorph F1-6, seeded moments: opposed 2 (some lines and columns)
Crystal: 45 atoms, lattice volume = 1232.851 Å³
Starting moments: Σ|m| = 45 μB on 45 of 45 sites
SCF iter   1: F=-191616.647981 eV  dr2=1.47e1  M=0.000 μB ∫|m|=4.964 μB
SCF iter   2: F=-191619.318578 eV  dr2=7.32e0  M=0.000 μB ∫|m|=4.061 μB
SCF iter  10: F=-191621.244621 eV  dr2=1.95e-5  M=0.000 μB ∫|m|=0.074 μB
SCF iter  18: F=-191621.244789 eV  dr2=2.84e-11  M=0.000 μB ∫|m|=0.000 μB
SCF converged after 18 iterations
Magnetization: 0.0000 μB (285.0000 up, 285.0000 down)
Absolute magnetization: 0.0001 μB (∫|ρ↑−ρ↓|, with the PAW one-centre terms)
E sigma→0 (E₀):  -191621.244789 eV

Our DFT code, spin-polarised r²SCAN, polymorph F3 (state F3-1), seeded moments: parallel (some lines and columns)
Crystal: 30 atoms, lattice volume = 802.033 Å³
Starting moments: Σ|m| = 30 μB on 30 of 30 sites
SCF iter   1: F=-127741.011658 eV  dr2=1.45e1  M=0.000 μB ∫|m|=1.854 μB
SCF iter   2: F=-127745.392435 eV  dr2=6.07e0  M=0.000 μB ∫|m|=1.528 μB
SCF iter  10: F=-127747.255187 eV  dr2=1.82e-5  M=0.000 μB ∫|m|=0.065 μB
SCF iter  18: F=-127747.255412 eV  dr2=4.22e-11  M=0.000 μB ∫|m|=0.000 μB
SCF converged after 18 iterations
Magnetization: 0.0000 μB (190.0000 up, 190.0000 down)
Absolute magnetization: 0.0001 μB (∫|ρ↑−ρ↓|, with the PAW one-centre terms)
E sigma→0 (E₀):  -127747.255412 eV

Our DFT code, spin-polarised r²SCAN, polymorph F3 (state F3-1), seeded moments: opposed 1 (some lines and columns)
Crystal: 30 atoms, lattice volume = 802.033 Å³
Starting moments: Σ|m| = 30 μB on 30 of 30 sites
SCF iter   1: F=-127740.517385 eV  dr2=1.45e1  M=0.000 μB ∫|m|=3.850 μB
SCF iter   2: F=-127745.116599 eV  dr2=6.06e0  M=0.000 μB ∫|m|=3.138 μB
SCF iter  10: F=-127747.255224 eV  dr2=2.90e-5  M=0.000 μB ∫|m|=0.064 μB
SCF iter  18: F=-127747.255412 eV  dr2=3.44e-11  M=0.000 μB ∫|m|=0.000 μB
SCF converged after 18 iterations
Magnetization: 0.0000 μB (190.0000 up, 190.0000 down)
Absolute magnetization: 0.0001 μB (∫|ρ↑−ρ↓|, with the PAW one-centre terms)
E sigma→0 (E₀):  -127747.255412 eV

Our DFT code, spin-polarised r²SCAN, polymorph F3 (state F3-1), seeded moments: opposed 2 (some lines and columns)
Crystal: 30 atoms, lattice volume = 802.033 Å³
Starting moments: Σ|m| = 30 μB on 30 of 30 sites
SCF iter   1: F=-127740.649178 eV  dr2=1.45e1  M=0.000 μB ∫|m|=3.420 μB
SCF iter   2: F=-127745.184059 eV  dr2=6.07e0  M=0.000 μB ∫|m|=2.788 μB
SCF iter  10: F=-127747.255200 eV  dr2=2.83e-5  M=0.000 μB ∫|m|=0.070 μB
SCF iter  18: F=-127747.255412 eV  dr2=3.35e-11  M=0.000 μB ∫|m|=0.000 μB
SCF converged after 18 iterations
Magnetization: 0.0000 μB (190.0000 up, 190.0000 down)
Absolute magnetization: 0.0001 μB (∫|ρ↑−ρ↓|, with the PAW one-centre terms)
E sigma→0 (E₀):  -127747.255412 eV

Our DFT code, spin-polarised r²SCAN, polymorph S402, seeded moments: parallel (some lines and columns)
Crystal: 30 atoms, lattice volume = 819.572 Å³
Starting moments: Σ|m| = 30 μB on 30 of 30 sites
SCF iter   1: F=-127737.878985 eV  dr2=1.91e1  M=0.000 μB ∫|m|=1.855 μB
SCF iter   2: F=-127744.441993 eV  dr2=7.40e0  M=0.000 μB ∫|m|=1.537 μB
SCF iter  10: F=-127747.068816 eV  dr2=2.09e-5  M=0.000 μB ∫|m|=0.100 μB
SCF iter  18: F=-127747.069317 eV  dr2=9.30e-11  M=0.000 μB ∫|m|=0.000 μB
SCF converged after 18 iterations
Magnetization: 0.0000 μB (190.0000 up, 190.0000 down)
Absolute magnetization: 0.0000 μB (∫|ρ↑−ρ↓|, with the PAW one-centre terms)
E sigma→0 (E₀):  -127747.069317 eV

Our DFT code, spin-polarised r²SCAN, polymorph S402, seeded moments: opposed 1 (some lines and columns)
Crystal: 30 atoms, lattice volume = 819.572 Å³
Starting moments: Σ|m| = 30 μB on 30 of 30 sites
SCF iter   1: F=-127737.326648 eV  dr2=1.92e1  M=0.000 μB ∫|m|=3.883 μB
SCF iter   2: F=-127744.163972 eV  dr2=7.39e0  M=0.000 μB ∫|m|=3.161 μB
SCF iter  10: F=-127747.069019 eV  dr2=1.61e-5  M=0.000 μB ∫|m|=0.086 μB
SCF iter  18: F=-127747.069317 eV  dr2=5.01e-11  M=0.000 μB ∫|m|=0.000 μB
SCF converged after 18 iterations
Magnetization: 0.0000 μB (190.0000 up, 190.0000 down)
Absolute magnetization: 0.0001 μB (∫|ρ↑−ρ↓|, with the PAW one-centre terms)
E sigma→0 (E₀):  -127747.069317 eV

Our DFT code, spin-polarised r²SCAN, polymorph S402, seeded moments: opposed 2 (some lines and columns)
Crystal: 30 atoms, lattice volume = 819.572 Å³
Starting moments: Σ|m| = 30 μB on 30 of 30 sites
SCF iter   1: F=-127737.466937 eV  dr2=1.91e1  M=0.000 μB ∫|m|=3.376 μB
SCF iter   2: F=-127744.232907 eV  dr2=7.39e0  M=0.000 μB ∫|m|=2.743 μB
SCF iter  10: F=-127747.068836 eV  dr2=2.39e-5  M=0.000 μB ∫|m|=0.108 μB
SCF iter  18: F=-127747.069317 eV  dr2=3.92e-11  M=0.000 μB ∫|m|=0.000 μB
SCF converged after 18 iterations
Magnetization: 0.0000 μB (190.0000 up, 190.0000 down)
Absolute magnetization: 0.0000 μB (∫|ρ↑−ρ↓|, with the PAW one-centre terms)
E sigma→0 (E₀):  -127747.069317 eV

Our DFT code, spin-polarised r²SCAN, polymorph S405, seeded moments: parallel (some lines and columns)
Crystal: 30 atoms, lattice volume = 834.569 Å³
Starting moments: Σ|m| = 30 μB on 30 of 30 sites
SCF iter   1: F=-127732.644138 eV  dr2=2.49e1  M=0.000 μB ∫|m|=1.870 μB
SCF iter   2: F=-127744.468728 eV  dr2=7.32e0  M=0.000 μB ∫|m|=1.544 μB
SCF iter   9: F=-127747.222081 eV  dr2=5.76e-5  M=0.000 μB ∫|m|=0.170 μB
SCF iter  17: F=-127747.223546 eV  dr2=1.57e-10  M=0.000 μB ∫|m|=0.000 μB
SCF converged after 17 iterations
Magnetization: 0.0000 μB (190.0000 up, 190.0000 down)
Absolute magnetization: 0.0001 μB (∫|ρ↑−ρ↓|, with the PAW one-centre terms)
E sigma→0 (E₀):  -127747.223546 eV

Our DFT code, spin-polarised r²SCAN, polymorph S405, seeded moments: opposed 1 (some lines and columns)
Crystal: 30 atoms, lattice volume = 834.569 Å³
Starting moments: Σ|m| = 30 μB on 30 of 30 sites
SCF iter   1: F=-127732.068387 eV  dr2=2.50e1  M=0.000 μB ∫|m|=3.861 μB
SCF iter   2: F=-127744.221971 eV  dr2=7.30e0  M=0.000 μB ∫|m|=3.122 μB
SCF iter  10: F=-127747.223403 eV  dr2=2.16e-5  M=0.000 μB ∫|m|=0.057 μB
SCF iter  18: F=-127747.223546 eV  dr2=3.33e-11  M=0.000 μB ∫|m|=0.000 μB
SCF converged after 18 iterations
Magnetization: 0.0000 μB (190.0000 up, 190.0000 down)
Absolute magnetization: 0.0001 μB (∫|ρ↑−ρ↓|, with the PAW one-centre terms)
E sigma→0 (E₀):  -127747.223546 eV

Our DFT code, spin-polarised r²SCAN, polymorph S405, seeded moments: opposed 2 (some lines and columns)
Crystal: 30 atoms, lattice volume = 834.569 Å³
Starting moments: Σ|m| = 30 μB on 30 of 30 sites
SCF iter   1: F=-127732.092348 eV  dr2=2.50e1  M=0.000 μB ∫|m|=3.409 μB
SCF iter   2: F=-127744.272658 eV  dr2=7.28e0  M=0.000 μB ∫|m|=2.717 μB
SCF iter  10: F=-127747.223429 eV  dr2=1.67e-5  M=0.000 μB ∫|m|=0.052 μB
SCF iter  18: F=-127747.223546 eV  dr2=2.99e-11  M=0.000 μB ∫|m|=0.000 μB
SCF converged after 18 iterations
Magnetization: 0.0000 μB (190.0000 up, 190.0000 down)
Absolute magnetization: 0.0001 μB (∫|ρ↑−ρ↓|, with the PAW one-centre terms)
E sigma→0 (E₀):  -127747.223546 eV
